# Thermal expansion and heat capacity: V2Fe5Te2S8, polymorph S693

The nominal charges in V2Fe5Te2S8 are V +5, Fe +2, Te -2 and S -2.

Thermal expansion and heat capacity of polymorph S693, from harmonic phonons in the learned potential
| At 300 K | Value | Error bar | The bar covers |
| --- | --- | --- | --- |
| Volume expansion, first order (10⁻⁶/K) | 39.4 | ±11.1 | supercell, mesh and strain |
| Grüneisen parameter, αBV/Cv | 0.95 | ±0.27 | supercell, mesh and strain |
| Cp (J/(K mol of atoms)) | 23.30 | ±0.22 | supercell, mesh and strain; the expansion's bar |
| Vibrational entropy (J/(K mol of atoms)) | 32.74 | ±0.01 | supercell, mesh and strain |
| Static bulk modulus (GPa) | 51.6 | ±0.1 | supercell, mesh and strain |
| Cp (J/(g K)) | 0.444 | ±0.004 | supercell, mesh and strain; the expansion's bar |
| Debye temperature of the hot limit, from the mean square frequency (K) | 383 | not calculated | nothing |

Linear expansion of S693 at 300 K, to first order (10⁻⁶/K)
| Run | Along a | Along b | Along c | Least principal value | Middle | Greatest |
| --- | --- | --- | --- | --- | --- | --- |
| Main | 25.2 | 7.2 | 6.8 | 6.7 | 7.5 | 25.2 |
| Repeated with other settings | 9.4 | 8.8 | 10.6 | 7.6 | 9.4 | 11.4 |

Against temperature
| T (K) | Volume expansion, first order (10⁻⁶/K) | Volume expansion, quasi-harmonic over volume (10⁻⁶/K) | Cp, first order (J/(g K)) | Bulk modulus, quasi-harmonic over volume (GPa) |
| --- | --- | --- | --- | --- |
| 100 | 24.9 | none | 0.277 | none |
| 200 | 36.0 | none | 0.404 | none |
| 300 | 39.4 | none | 0.444 | none |
| 400 | 40.7 | none | 0.461 | none |
| 600 | 41.8 | none | 0.476 | none |
| 900 | 42.2 | none | 0.488 | none |

Sources of the error bar on the first-order volume expansion of S693, added in quadrature
| Source | Arithmetic | Change (10⁻⁶/K) |
| --- | --- | --- |
| supercell, mesh and strain | 28.32 − 39.38 | −11.06 |

Limits and warnings
No bar covers anharmonicity beyond the quasi-harmonic level or the functional's error.
The two runs' linear values differ by over half of their range, so the anisotropy isn't resolved.
For S693 the route over volume gave too little to compare with, so the expansion's bar lacks the two theories' difference, which may be its largest part.
For these phonons DFT's structure of S693 was relaxed afresh in the learned potential, which changed it by −1.0% in volume and up to 1.01 Å in an atom's place. The phonons are those of the result, which can differ from the search's structure too.
With the force constants interpolated between the supercell's own wave vectors, S693 has imaginary modes down to 1.57i THz, which are left out of any sum that meets them. At q = (−1/4, 1/4, 0) in the conventional cell's reciprocal axes, interpolation gives 1.44i THz, and a supercell that holds that wave vector gives 1.86i THz. So the structure may distort when cold, and values that hang on the lowest modes are unsure.
The potential has no spins, so magnetic order, its heat capacity and its coupling to the lattice are left out.
In S693 44% of the rms force at 600 K isn't harmonic, so its values at that temperature and above are rough.
No separate long-range electric term is added to the phonons, so the splitting of longitudinal from transverse optical modes is missing at Γ and rough near it.
Values above room temperature assume that the phase survives. The electrons' heat capacity is left out.

Wall time and hardware
The relaxation and the phonons at rest, under strain and at each volume, with their tests, in the learned potential, for S693 (34 atoms in the cell): 96 s on one H100 and 20 CPU cores, both shared with up to five other calculations.


Relaxed in the learned potential, S693 has the same structure as S604 and S651, with no atom over 0.01 Å from its counterpart. So
  these values are that one structure's, and can't tell those polymorphs apart.